# The study of a defect in HSE06 for F1-1: K3RbV8Ag3AuO24

Its self-consistent runs, the preliminary ones and those for corrections included. Energies and band edges depend on the cutoff and k-points, and different programs and functionals share no zero. A gap that is reported also takes in k-points off these meshes
| Program | Functional | Cutoff (eV) | Cell | Å³/atom | k-points | Energy (eV) | Band edges on its mesh (eV) | Pressure (GPa) | Largest force (eV/Å) |
| --- | --- | --- | --- | --- | --- | --- | --- | --- | --- |
| Our DFT code | r2scan+rvv10 | 500 | Rb1K3Ag3Au1V8O24 | 14.846 | 7 | −80862.48851 | 5.9804 7.9840 | −0.091 | 0.0829 |
| Our DFT code | r2scan+rvv10 | 500 | Rb1K3Ag3Au1V8O24 | 14.834 | 7 | −80862.48942 | 5.9880 7.9935 | −0.000 | 0.0032 |
| Our DFT code | r2scan+rvv10 | 500 | Rb1K3Ag3Au1V8O24 | 14.834 | 23 | −80862.48934 | 5.9899 7.9935 | 0.000 | 0.0032 |
| Our DFT code | r2scan (the frozen core as stored) | 500 | Rb1K3Ag3Au1V8O24 | 14.834 | 7 | −80888.05002 | 5.9966 8.0091 | 1.025 | 0.0643 |
| Our DFT code | r2scan (the frozen core as stored) | 500 | Rb1K3Ag3Au1V8O24 | 14.834 | 23 | −80888.04994 | 5.9987 8.0092 | 1.025 | 0.0643 |
| Our DFT code | r2scan (the frozen core as stored) | 500 | Rb1K3Ag3Au1V8O24 | 14.834 | 23 | −80888.04994 | 5.9987 8.0091 |  |  |
| Our DFT code | r2scan (the frozen core as stored) | 500 | Rb1K3Ag3Au1V8O24 | 14.834 | 23 | −80888.04994 | 5.9987 8.0092 |  |  |
| Our DFT code | hse06 (the frozen core as stored) | 500 | Rb1K3Ag3Au1V8O24 | 14.834 | 4 | −80740.96013 | 5.2903 8.4757 |  |  |
| Our DFT code | r2scan (the frozen core as stored) | 500 | Rb1K3Ag3Au1V8O24 | 14.834 | 12 | −80888.05011 | 5.9991 8.0091 | 1.025 | 0.0643 |
| VASP | r2scan | 420 | Rb1K3Ag3Au1V8O24 | 14.834 | 12 | −488.38260 |  | 1.130 | 0.7881 |
| VASP | r2scan+rvv10 | 420 | Rb1K3Ag3Au1V8O24 | 14.834 | 12 | −478.66922 |  | 0.123 | 0.8407 |
| Our DFT code | r2scan | 500 | Rb1K3Ag3Au1V8O24 | 14.834 | 7 | −80888.03906 | 5.9993 8.0128 | 1.059 | 0.0584 |
| Our DFT code | r2scan | 500 | Rb1K3Ag3Au1V8O24 | 14.834 | 23 | −80888.03898 | 6.0014 8.0128 | 1.060 | 0.0584 |
| Our DFT code | r2scan | 500 | Rb1K3Ag3Au1V8O24 | 14.834 | 7 | −80888.03906 | 5.9993 8.0128 |  |  |
| Our DFT code | r2scan | 500 | Rb1K3Ag3Au1V8O24 | 14.834 | 12 | −80888.03904 | 5.9993 8.0128 |  |  |

Its other runs
| Program | Run | Functional | Cutoff or basis | Atoms | k-mesh | Charge | Energy (eV) | Levels round the gap (eV) |
| --- | --- | --- | --- | --- | --- | --- | --- | --- |
| VASP | supercell | pbesol | 300 eV | 80 | one point |  | −595.36346 | 0.893 0.936 2.550 2.579 |
| VASP | supercell | pbesol | 300 eV | 79 | one point | -1 | −590.82843 | 0.682 0.734 2.338 2.390 |
| VASP | supercell | pbesol | 300 eV | 79 | one point | +1 | −592.04884 | 0.451 0.500 0.541 2.334 |
| VASP | supercell | pbesol | 300 eV | 79 | one point | +1 | −592.03876 | 0.434 0.489 0.525 2.329 |
| VASP | supercell | pbesol | 300 eV | 79 | one point | +1 | −590.43360 | 0.740 0.775 1.543 2.004 |
| VASP | supercell | pbesol | 300 eV | 79 | one point | -1 | −590.82666 | 0.688 0.728 2.333 2.389 |
| VASP | supercell | pbesol | 300 eV | 79 | one point |  | −591.49431 | 0.470 0.500 2.302 2.363; 0.535 0.580 0.613 2.308 |
| VASP | supercell | pbesol | 300 eV | 79 | one point |  | −591.48613 | 0.473 0.497 2.290 2.357; 0.526 0.582 0.615 2.295 |
| VASP | supercell | pbesol | 300 eV | 79 | one point |  | −591.50322 | 0.482 0.529 2.311 2.372; 0.549 0.597 0.631 2.317 |
| VASP | supercell | r2scan+rvv10 | 420 eV | 80 | one point |  | −957.51840 | 0.453 0.489 2.396 2.412 |
| VASP | supercell | r2scan+rvv10 | 420 eV | 79 | one point | -1 | −906.60566 | 0.237 0.283 2.185 2.224 |
| VASP | supercell | r2scan+rvv10 | 420 eV | 79 | one point | +1 | −905.22942 | 0.286 0.324 1.372 1.781 |
| VASP | supercell distorted for a carrier | pbesol | 300 eV | 79 | one point | -1 | −590.54299 | 0.639 1.292 2.314 2.379 |
| VASP | supercell distorted for a carrier | r2scan+rvv10 | 420 eV | 79 | one point | -1 | −906.28529 | 0.227 0.914 2.146 2.203 |
| VASP | supercell | pbesol | 300 eV | 79 | one point | -1 | −590.82476 | 0.682 0.747 2.333 2.385 |
| VASP | supercell | pbesol | 300 eV | 80 | one point |  | −595.33411 | 0.897 0.937 2.546 2.575 |
| VASP | supercell | hse06 | 420 eV | 79 | one point | -1 | −700.28856 | −0.466 −0.413 2.618 2.659 |
| VASP | supercell | hse06 | 420 eV | 80 | one point |  | −703.95519 | −0.245 −0.202 2.831 2.856 |
| VASP | supercell | hse06 | 420 eV | 79 | one point |  | −700.29958 | −0.431 −0.381 2.547 2.666; −0.429 −0.381 0.385 2.564 |
